# A search for the first reaction for F1-1: Mg5Zn8Sn5O4F28

Its self-consistent runs, the preliminary ones and those for corrections included. Energies and band edges depend on the cutoff and k-points, and different programs and functionals share no zero
| Program | Functional | Cutoff (eV) | Cell | Å³/atom | k-points | Energy (eV) | Pressure (GPa) | Largest force (eV/Å) |
| --- | --- | --- | --- | --- | --- | --- | --- | --- |
| VASP | r2scan+rvv10 (spin) | 500 | Mg2F4 | 10.788 | 20 | −42.61829 |  | 0.0567 |
| VASP | r2scan+rvv10 | 600 | Mg2F4 | 10.663 | 16 | −42.62235 | −0.072 | 0.0026 |
| VASP | r2scan+rvv10 | 600 | Mg2F4 | 10.663 | 63 | −42.62247 | −0.071 | 0.0030 |
| VASP | r2scan+rvv10 (spin) | 500 | Sn8F16 | 18.086 | 6 | −297.78426 |  | 0.1090 |
| VASP | r2scan+rvv10 | 600 | Sn8F16 | 16.644 | 6 | −297.94433 | 0.050 | 0.0166 |
| VASP | r2scan+rvv10 | 600 | Sn8F16 | 16.644 | 20 | −297.94736 | 0.072 | 0.0182 |
| VASP | r2scan+rvv10 (spin) | 500 | Zn2F4 | 11.515 | 15 | −43.90478 |  | 0.0088 |
| VASP | r2scan+rvv10 | 600 | Zn2F4 | 11.451 | 12 | −43.88317 | −0.113 | 0.0015 |
| VASP | r2scan+rvv10 | 600 | Zn2F4 | 11.451 | 42 | −43.88317 | −0.083 | 0.0017 |
| VASP | r2scan+rvv10 (spin) | 500 | Sn2O4 | 12.091 | 15 | −83.33456 |  | 0.0493 |
| VASP | r2scan+rvv10 | 600 | Sn2O4 | 12.022 | 12 | −83.33614 | −0.017 | 0.0026 |
| VASP | r2scan+rvv10 | 600 | Sn2O4 | 12.022 | 42 | −83.34061 | 0.068 | 0.0047 |
| VASP | r2scan+rvv10 | 600 | C1O2 | 650.000 | 1 | −25.19194 | −0.000 | 0.0065 |
| VASP | r2scan+rvv10 | 600 | C1O2 | 650.000 | 1 | −25.19194 | −0.000 | 0.0066 |
| VASP | r2scan+rvv10 (spin) | 500 | C4O8 | 17.268 | 4 | −101.83379 |  | 0.3835 |
| VASP | r2scan+rvv10 | 600 | C4O8 | 13.412 | 4 | −102.13509 | −0.075 | 0.0238 |
| VASP | r2scan+rvv10 | 600 | C4O8 | 13.446 | 4 | −102.13466 | −0.008 | 0.0006 |
| VASP | r2scan+rvv10 | 600 | C4O8 | 13.446 | 15 | −102.13500 | −0.185 | 0.0004 |
| VASP | r2scan+rvv10 (spin) | 500 | C4O8 | 14.733 | 6 | −102.00402 |  | 0.3249 |
| VASP | r2scan+rvv10 | 600 | C4O8 | 13.441 | 4 | −102.13432 | −0.038 | 0.0099 |
| VASP | r2scan+rvv10 | 600 | C4O8 | 13.441 | 15 | −102.13514 | −0.208 | 0.0097 |
| VASP | r2scan+rvv10 (spin) | 500 | C2O4 | 14.759 | 18 | −50.96311 |  | 0.3321 |
| VASP | r2scan+rvv10 | 600 | C2O4 | 13.429 | 15 | −51.01568 | −0.078 | 0.0307 |
| VASP | r2scan+rvv10 | 600 | C2O4 | 13.429 | 60 | −51.01582 | −0.233 | 0.0301 |
| VASP | r2scan+rvv10 (spin) | 500 | Mg1Sn1F6 | 13.445 | 10 | −70.83225 |  | 0.0414 |
| VASP | r2scan+rvv10 | 600 | Mg1Sn1F6 | 12.662 | 6 | −70.84503 | 0.146 | 0.0142 |
| VASP | r2scan+rvv10 | 600 | Mg1Sn1F6 | 12.662 | 40 | −70.84671 | 0.146 | 0.0147 |
| VASP | r2scan+rvv10 (spin) | 500 | Sn12O24 | 12.013 | 6 | −499.65001 |  | 0.0407 |
| VASP | r2scan+rvv10 | 600 | Sn12O24 | 11.934 | 6 | −499.66321 | 0.078 | 0.0116 |
| VASP | r2scan+rvv10 | 600 | Sn12O24 | 11.934 | 18 | −499.67825 | 0.048 | 0.0098 |
| VASP | r2scan+rvv10 (spin) | 500 | Mg2Zn2F8 | 11.004 | 12 | −86.47923 |  | 0.0660 |
| VASP | r2scan+rvv10 | 600 | Mg2Zn2F8 | 10.881 | 12 | −86.44338 | −0.093 | 0.0023 |
| VASP | r2scan+rvv10 | 600 | Mg2Zn2F8 | 10.881 | 39 | −86.44448 | −0.053 | 0.0039 |
| VASP | r2scan+rvv10 (spin) | 500 | Zn1Sn1F6 | 13.348 | 14 | −71.36945 |  | 0.0947 |
| VASP | r2scan+rvv10 | 600 | Zn1Sn1F6 | 12.691 | 6 | −71.36478 | 0.063 | 0.0123 |
| VASP | r2scan+rvv10 | 600 | Zn1Sn1F6 | 12.691 | 40 | −71.36584 | 0.116 | 0.0147 |
